# A search for non-collinear orders for F1-1: YMnCNO3

Its self-consistent runs, the preliminary ones and those for corrections included. Energies and band edges depend on the cutoff and k-points, and different programs and functionals share no zero. A gap that is reported also takes in k-points off these meshes
| Program | Functional | Cutoff (eV) | Cell | Å³/atom | k-points | Energy (eV) | Band edges on its mesh (eV) | Pressure (GPa) | Largest force (eV/Å) |
| --- | --- | --- | --- | --- | --- | --- | --- | --- | --- |
| Our DFT code | r2scan+rvv10 (spin) | 420 | Y4Mn4C4O12N4 | 12.227 | 26 | −40435.43158 | 8.9556 11.6319 | −0.622 | 0.2195 |
| Our DFT code | r2scan+rvv10 (spin) | 420 | Y2Mn2C2O6N2 | 12.227 | 50 | −20217.60132 | 9.3199 11.3220 | −0.104 | 0.0776 |
| Our DFT code | r2scan+rvv10 (spin) | 420 | Y2Mn2C2O6N2 | 12.227 | 50 | −20217.69625 | 8.8947 11.4298 | −0.524 | 0.2911 |
| Our DFT code | r2scan+rvv10 (spin) | 420 | Y4Mn4C4O12N4 | 12.227 | 26 | −40435.40080 | 9.2049 11.5954 | −0.548 | 0.2951 |
| Our DFT code | r2scan+rvv10 (spin) | 420 | Y4Mn4C4O12N4 | 12.227 | 26 | −40435.40774 | 9.0297 11.6075 | −0.562 | 0.2403 |
| Our DFT code | r2scan+rvv10 (spin) | 420 | Y4Mn4C4O12N4 | 12.227 | 26 | −40435.36834 | 8.9425 11.3759 | −0.471 | 0.3266 |
| Our DFT code | r2scan+rvv10 (spin) | 420 | Y4Mn4C4O12N4 | 12.227 | 26 | −40435.40227 | 9.1633 11.5781 | −0.550 | 0.2960 |
| Our DFT code | r2scan+rvv10 (spin) | 420 | Y4Mn4C4O12N4 | 12.227 | 26 | −40435.20613 | 9.3207 11.4375 | −0.114 | 0.0808 |
| Our DFT code | r2scan+rvv10 (spin) | 420 | Y4Mn4C4O12N4 | 12.227 | 26 | −40435.42513 | 9.0949 11.6194 | −0.602 | 0.2795 |
| Our DFT code | r2scan+rvv10 (spin) | 420 | Y4Mn4C4O12N4 | 12.227 | 26 | −40435.22788 | 9.2390 11.4397 | −0.166 | 0.1186 |
| Our DFT code | r2scan+rvv10 (spin) | 420 | Y4Mn4C4O12N4 | 12.227 | 26 | −40435.42631 | 9.0583 11.6185 | −0.608 | 0.2792 |
| Our DFT code | r2scan+rvv10 (spin) | 420 | Y4Mn4C4O12N4 | 12.227 | 26 | −40435.23022 | 9.2064 11.4369 | −0.172 | 0.1202 |
| Our DFT code | r2scan+rvv10 (spin) | 420 | Y4Mn4C4O12N4 | 12.227 | 26 | −40435.43092 | 8.9649 11.6274 | −0.619 | 0.2193 |
